# HSE06 under pressure for F2-1: Al2ZnW3O13

Its self-consistent runs, the preliminary ones and those for corrections included. Energies and band edges depend on the cutoff and k-points, and different programs and functionals share no zero. A gap that is reported also takes in k-points off these meshes
| Program | Functional | Cutoff (eV) | Cell | Å³/atom | k-points | Energy (eV) | Band edges on its mesh (eV) | Pressure (GPa) | Largest force (eV/Å) |
| --- | --- | --- | --- | --- | --- | --- | --- | --- | --- |
| Our DFT code | r2scan+rvv10 | 500 | Zn2Al4W6O26 | 11.398 | 51 | −85977.89141 | 6.9453 10.4043 | −0.054 | 0.0012 |
| Our DFT code | r2scan+rvv10 | 500 | Zn2Al4W6O26 | 11.513 | 51 | −85977.85586 | 6.7960 10.2481 | −1.510 | 0.0009 |
| Our DFT code | r2scan+rvv10 | 500 | Zn2Al4W6O26 | 11.513 | 51 | −85977.86237 | 6.8223 10.2593 | −1.349 | 0.0011 |
| Our DFT code | r2scan+rvv10 | 500 | Zn2Al4W6O26 | 11.513 | 51 | −85977.85438 | 6.8162 10.2463 | −1.608 | 0.0011 |
| Our DFT code | r2scan+rvv10 | 500 | Zn2Al4W6O26 | 11.398 | 51 | −85977.87080 | 6.9400 10.4029 | 0.119 | 0.0010 |
| Our DFT code | r2scan+rvv10 | 500 | Zn2Al4W6O26 | 11.398 | 51 | −85977.87477 | 6.9610 10.3943 | −0.050 | 0.0009 |
| Our DFT code | r2scan+rvv10 | 500 | Zn2Al4W6O26 | 11.398 | 51 | −85977.86986 | 6.9386 10.3947 | 0.019 | 0.0009 |
| Our DFT code | r2scan+rvv10 | 500 | Zn2Al4W6O26 | 11.172 | 51 | −85977.81708 | 7.2214 10.7119 | 2.874 | 0.0006 |
| Our DFT code | r2scan+rvv10 | 500 | Zn2Al4W6O26 | 11.628 | 51 | −85977.81313 | 6.6769 10.1039 | −2.770 | 0.0016 |
| Our DFT code | hse06 | 500 | Zn2Al4W6O26 | 11.398 | 10 | −85872.32537 | 6.1947 10.7481 |  |  |
| Our DFT code | r2scan+rvv10 | 500 | Zn2Al4W6O26 | 11.172 | 19 | −85977.81711 | 7.2222 10.7064 |  |  |
| Our DFT code | r2scan+rvv10 | 500 | Zn2Al4W6O26 | 11.398 | 14 | −85977.89141 | 6.9412 10.4049 |  |  |
| Our DFT code | r2scan+rvv10 | 500 | Zn2Al4W6O26 | 11.628 | 14 | −85977.81316 | 6.6704 10.1140 |  |  |
| Our DFT code | hse06 | 500 | Zn2Al4W6O26 | 11.172 | 10 | −85872.18612 | 6.4644 11.0759 |  |  |
| Our DFT code | hse06 | 500 | Zn2Al4W6O26 | 11.398 | 10 | −85872.35068 | 6.1955 10.7703 |  |  |
| Our DFT code | hse06 | 500 | Zn2Al4W6O26 | 11.628 | 10 | −85872.36169 | 5.9360 10.4750 |  |  |
